# A search under pressure: Ga2Ir3Pb3O12

DFT here is VASP in r²SCAN+rVV10.

S1 at 15 GPa, as DFT relaxed it:
P1; a 5.435, b 7.081, c 7.108, α 118.2, β 93.3, γ 106.2
Ga 0.022 0.518 0.714
Ga 0.987 0.011 0.206
Ir 0.504 0.982 0.498
Ir 0.494 0.475 0.490
Ir 0.474 0.979 0.992
Pb 0.977 0.489 0.224
Pb 0.945 0.009 0.677
Pb 0.526 0.501 0.983
O 0.873 0.639 0.559
O 0.122 0.906 0.370
O 0.103 0.320 0.434
O 0.621 0.916 0.215
O 0.104 0.399 0.889
O 0.090 0.818 0.964
O 0.425 0.660 0.776
O 0.399 0.648 0.363
O 0.854 0.100 0.010
O 0.362 0.053 0.769
O 0.634 0.323 0.623
O 0.508 0.288 0.192
Ga has 5 or 6 O at 1.86–2.06 Å; Ir has 5 or 6 O at 1.91–2.03 Å; Pb has 5 or 7 O at 2.16–2.56 Å; Ir–Pb contacts of 2.56 Å.

VASP's OSZICAR for S1 at 15 GPa, and the stress from its OUTCAR, to which the script adds a correction for the finite basis (the Pulay stress):
       N       E                     dE             d eps       ncg     rms          rms(c)
DAV:   1     0.476727561281E+04    0.47673E+04   -0.10215E+05 85956   0.298E+03
DAV:   2     0.866225194336E+03   -0.39011E+04   -0.36177E+04 79056   0.123E+03
DAV:   3    -0.299095360040E+03   -0.11653E+04   -0.10880E+04 80952   0.605E+02
DAV:   4    -0.519837595849E+03   -0.22074E+03   -0.21049E+03110800   0.328E+02
DAV:   5    -0.535784746309E+03   -0.15947E+02   -0.15186E+02114992   0.870E+01
DAV:   6    -0.536730740738E+03   -0.94599E+00   -0.91256E+00123456   0.175E+01    0.115E+02
DAV:   7    -0.438174664272E+03    0.98556E+02   -0.50875E+01105680   0.445E+01    0.797E+01
DAV:   8    -0.440291621066E+03   -0.21170E+01   -0.28169E+01121744   0.318E+01    0.594E+01
DAV:   9    -0.440524992468E+03   -0.23337E+00   -0.25821E+00109232   0.109E+01    0.473E+01
DAV:  10    -0.440306129409E+03    0.21886E+00   -0.32385E+00115528   0.136E+01    0.145E+01
DAV:  11    -0.440537946991E+03   -0.23182E+00   -0.13659E+00107680   0.741E+00    0.665E+00
DAV:  12    -0.440518622260E+03    0.19325E-01   -0.19790E-01117736   0.296E+00    0.356E+00
DAV:  13    -0.440514343897E+03    0.42784E-02   -0.84724E-02118160   0.199E+00    0.202E+00
DAV:  14    -0.440519041409E+03   -0.46975E-02   -0.22939E-02122048   0.991E-01    0.116E+00
DAV:  15    -0.440518948468E+03    0.92941E-04   -0.42755E-03116504   0.382E-01    0.845E-01
DAV:  16    -0.440519365983E+03   -0.41751E-03   -0.26552E-03113352   0.392E-01    0.644E-01
DAV:  17    -0.440518805283E+03    0.56070E-03   -0.29122E-03114520   0.417E-01    0.232E-01
DAV:  18    -0.440518919205E+03   -0.11392E-03   -0.10240E-03119528   0.203E-01    0.211E-01
DAV:  19    -0.440518931775E+03   -0.12569E-04   -0.18133E-04108184   0.633E-02    0.241E-01
DAV:  20    -0.440518985097E+03   -0.53322E-04   -0.84401E-05 90104   0.532E-02    0.366E-01
DAV:  21    -0.440518897855E+03    0.87242E-04   -0.35587E-04 98840   0.125E-01    0.162E-01
DAV:  22    -0.440518813837E+03    0.84017E-04   -0.32333E-04107128   0.857E-02    0.109E-01
DAV:  23    -0.440518817626E+03   -0.37885E-05   -0.62162E-05100740   0.398E-02    0.108E-01
DAV:  24    -0.440518792741E+03    0.24885E-04   -0.69149E-05 91944   0.420E-02    0.118E-01
DAV:  25    -0.440518810451E+03   -0.17711E-04   -0.12276E-05 56760   0.237E-02    0.104E-01
DAV:  26    -0.440518822469E+03   -0.12018E-04   -0.21475E-04102188   0.731E-02    0.911E-02
DAV:  27    -0.440518841660E+03   -0.19191E-04   -0.97567E-05106872   0.464E-02    0.904E-02
DAV:  28    -0.440518869141E+03   -0.27481E-04   -0.84461E-06 52344   0.193E-02    0.712E-02
DAV:  29    -0.440518922656E+03   -0.53515E-04   -0.73174E-05 97604   0.408E-02    0.586E-02
DAV:  30    -0.440518967950E+03   -0.45294E-04   -0.31503E-05 68352   0.284E-02    0.519E-02
DAV:  31    -0.440518984569E+03   -0.16618E-04   -0.46110E-06 46628   0.217E-02    0.489E-02
DAV:  32    -0.440518979447E+03    0.51211E-05   -0.18044E-06 46536   0.142E-02
   1 F= -.44051898E+03 E0= -.44050535E+03  d E =-.272666E-01  mag=    -0.0179
  in kB     144.61229   144.48221   144.19395     0.26016     0.20523     0.18707
  external pressure =      144.43 kB  Pullay stress =        0.00 kB

S211 at 15 GPa, as DFT relaxed it:
P1; a 5.135, b 6.806, c 6.887, α 66.4, β 87.9, γ 86.5
Ga 0.263 0.908 0.125
Ga 0.747 0.087 0.374
Ir 0.243 0.431 0.604
Ir 0.755 0.088 0.882
Ir 0.257 0.934 0.609
Pb 0.806 0.586 0.398
Pb 0.738 0.619 0.874
Pb 0.263 0.380 0.121
O 0.598 0.827 0.535
O 0.831 0.367 0.229
O 0.375 0.221 0.478
O 0.162 0.637 0.735
O 0.088 0.972 0.340
O 0.399 0.626 0.314
O 0.913 0.055 0.640
O 0.592 0.367 0.730
O 0.944 0.809 0.062
O 0.557 0.079 0.137
O 0.086 0.226 0.889
O 0.444 0.912 0.876
Ga has 5 O at 1.83–1.99 Å; Ir has 5 or 6 O at 1.91–2.07 Å; Pb has 5 to 7 O at 2.16–2.76 Å; Ir–Pb contacts of 2.62 Å.

VASP's OSZICAR for S211 at 15 GPa, and the stress from its OUTCAR, to which the script adds a correction for the finite basis (the Pulay stress):
       N       E                     dE             d eps       ncg     rms          rms(c)
DAV:   1     0.477690129585E+04    0.47769E+04   -0.10198E+05 71476   0.301E+03
DAV:   2     0.863625311593E+03   -0.39133E+04   -0.36289E+04 65136   0.124E+03
DAV:   3    -0.299042468305E+03   -0.11627E+04   -0.10860E+04 66848   0.607E+02
DAV:   4    -0.519737521094E+03   -0.22070E+03   -0.21009E+03 91144   0.328E+02
DAV:   5    -0.536108984763E+03   -0.16371E+02   -0.15588E+02 95032   0.885E+01
DAV:   6    -0.537081935145E+03   -0.97295E+00   -0.93886E+00102664   0.180E+01    0.114E+02
DAV:   7    -0.438410118758E+03    0.98672E+02   -0.54201E+01 87656   0.440E+01    0.800E+01
DAV:   8    -0.439679964395E+03   -0.12698E+01   -0.29172E+01100656   0.318E+01    0.597E+01
DAV:   9    -0.439921960804E+03   -0.24200E+00   -0.29435E+00 86992   0.103E+01    0.474E+01
DAV:  10    -0.439789231303E+03    0.13273E+00   -0.33419E+00 92232   0.114E+01    0.168E+01
DAV:  11    -0.440051876054E+03   -0.26264E+00   -0.22890E+00 86504   0.744E+00    0.875E+00
DAV:  12    -0.439944846193E+03    0.10703E+00   -0.31392E-01 88696   0.351E+00    0.500E+00
DAV:  13    -0.439926765859E+03    0.18080E-01   -0.14192E-01 97080   0.210E+00    0.299E+00
DAV:  14    -0.439931130863E+03   -0.43650E-02   -0.41885E-02 98080   0.108E+00    0.206E+00
DAV:  15    -0.439934124140E+03   -0.29933E-02   -0.22564E-02 94800   0.905E-01    0.986E-01
DAV:  16    -0.439934609524E+03   -0.48538E-03   -0.45737E-03 94568   0.464E-01    0.694E-01
DAV:  17    -0.439934822846E+03   -0.21332E-03   -0.20169E-03 97400   0.217E-01    0.577E-01
DAV:  18    -0.439934566351E+03    0.25650E-03   -0.16577E-03 96056   0.235E-01    0.308E-01
DAV:  19    -0.439934486453E+03    0.79898E-04   -0.67158E-04 96344   0.128E-01    0.181E-01
DAV:  20    -0.439934485644E+03    0.80936E-06   -0.32002E-04 83784   0.703E-02    0.149E-01
DAV:  21    -0.439934467198E+03    0.18446E-04   -0.44060E-04 82696   0.690E-02    0.967E-02
DAV:  22    -0.439934527265E+03   -0.60067E-04   -0.28638E-04 77456   0.502E-02    0.924E-02
DAV:  23    -0.439934520708E+03    0.65562E-05   -0.17212E-05 52608   0.221E-02    0.956E-02
DAV:  24    -0.439934503740E+03    0.16968E-04   -0.32811E-05 46744   0.265E-02    0.798E-02
DAV:  25    -0.439934367510E+03    0.13623E-03   -0.56946E-04 70888   0.699E-02    0.106E-01
DAV:  26    -0.439934139138E+03    0.22837E-03   -0.84929E-04 73236   0.906E-02    0.154E-01
DAV:  27    -0.439933959781E+03    0.17936E-03   -0.17922E-03 72124   0.930E-02    0.140E-01
DAV:  28    -0.439934003758E+03   -0.43977E-04   -0.28905E-04 80484   0.519E-02    0.143E-01
DAV:  29    -0.439934044815E+03   -0.41056E-04   -0.38442E-05 45036   0.263E-02    0.153E-01
DAV:  30    -0.439933707106E+03    0.33771E-03   -0.60390E-03 76104   0.167E-01    0.127E-01
DAV:  31    -0.439933935957E+03   -0.22885E-03   -0.30757E-04 71576   0.659E-02    0.128E-01
DAV:  32    -0.439933903305E+03    0.32652E-04   -0.67879E-04 79844   0.730E-02    0.919E-02
DAV:  33    -0.439933886421E+03    0.16883E-04   -0.82019E-04 82088   0.922E-02    0.687E-02
DAV:  34    -0.439933891764E+03   -0.53431E-05   -0.82282E-05 72748   0.340E-02    0.622E-02
DAV:  35    -0.439933896866E+03   -0.51020E-05   -0.10211E-04 56516   0.330E-02    0.555E-02
DAV:  36    -0.439933872274E+03    0.24592E-04   -0.10038E-04 65512   0.416E-02    0.430E-02
DAV:  37    -0.439933865778E+03    0.64957E-05   -0.11249E-04 49980   0.301E-02    0.449E-02
DAV:  38    -0.439933867059E+03   -0.12807E-05   -0.29215E-05 36556   0.249E-02
   1 F= -.43993387E+03 E0= -.43991753E+03  d E =-.326722E-01  mag=    -0.0011
  in kB     143.38212   144.33092   144.57035     0.63853     0.29404    -0.27872
  external pressure =      144.09 kB  Pullay stress =        0.00 kB

S5 at 15 GPa, as DFT relaxed it:
P1; a 7.220, b 7.666, c 8.743, α 96.4, β 102.3, γ 103.9
Ga 0.392 0.920 0.103
Ga 0.382 0.389 0.593
Ga 0.896 0.408 0.604
Ga 0.887 0.904 0.094
Ir 0.136 0.141 0.831
Ir 0.509 0.497 0.006
Ir 0.762 0.248 0.248
Ir 0.256 0.238 0.245
Ir 0.264 0.738 0.754
Ir 0.752 0.724 0.750
Pb 0.135 0.623 0.351
Pb 0.518 0.018 0.500
Pb 0.633 0.124 0.848
Pb 0.628 0.643 0.298
Pb 0.011 0.996 0.539
Pb 0.022 0.511 0.997
O 0.831 0.481 0.395
O 0.378 0.306 0.792
O 0.674 0.006 0.097
O 0.754 0.669 0.966
O 0.411 0.812 0.288
O 0.156 0.977 0.128
O 0.495 0.158 0.269
O 0.695 0.348 0.049
O 0.384 0.474 0.385
O 0.729 0.794 0.535
O 0.830 0.178 0.459
O 0.015 0.306 0.203
O 0.321 0.984 0.887
O 0.917 0.843 0.300
O 0.180 0.497 0.604
O 0.257 0.164 0.455
O 0.948 0.293 0.789
O 0.654 0.452 0.652
O 0.988 0.644 0.754
O 0.223 0.830 0.554
O 0.893 0.976 0.874
O 0.270 0.326 0.043
O 0.339 0.674 0.968
O 0.528 0.815 0.742
Ga has 5 or 6 O at 1.83–2.07 Å; Ir has 5 or 6 O at 1.89–2.12 Å; Pb has 5 to 7 O at 2.12–2.57 Å; Ir–Pb contacts of 2.54 Å.

VASP's OSZICAR for S5 at 15 GPa, and the stress from its OUTCAR, to which the script adds a correction for the finite basis (the Pulay stress):
       N       E                     dE             d eps       ncg     rms          rms(c)
DAV:   1     0.108447662716E+05    0.10845E+05   -0.18229E+05 62616   0.298E+03
DAV:   2     0.226118091655E+04   -0.85836E+04   -0.79401E+04 58784   0.122E+03
DAV:   3    -0.462009737276E+03   -0.27232E+04   -0.25308E+04 62840   0.655E+02
DAV:   4    -0.102041363662E+04   -0.55840E+03   -0.52426E+03 88760   0.347E+02
DAV:   5    -0.106924247224E+04   -0.48829E+02   -0.45650E+02 91712   0.108E+02
DAV:   6    -0.107308859093E+04   -0.38461E+01   -0.36292E+01 94384   0.251E+01    0.163E+02
DAV:   7    -0.875837382967E+03    0.19725E+03   -0.10303E+02 84720   0.456E+01    0.114E+02
DAV:   8    -0.880921323243E+03   -0.50839E+01   -0.60285E+01 96208   0.342E+01    0.847E+01
DAV:   9    -0.881056398178E+03   -0.13507E+00   -0.59873E+00 88664   0.123E+01    0.664E+01
DAV:  10    -0.880159615190E+03    0.89678E+00   -0.62432E+00 91008   0.129E+01    0.225E+01
DAV:  11    -0.880715065928E+03   -0.55545E+00   -0.24762E+00 89752   0.826E+00    0.853E+00
DAV:  12    -0.880668117221E+03    0.46949E-01   -0.50005E-01 93648   0.297E+00    0.477E+00
DAV:  13    -0.880686392673E+03   -0.18275E-01   -0.12868E-01 92248   0.142E+00    0.332E+00
DAV:  14    -0.880695656303E+03   -0.92636E-02   -0.67486E-02 92272   0.114E+00    0.203E+00
DAV:  15    -0.880698445902E+03   -0.27896E-02   -0.20232E-02 88840   0.678E-01    0.115E+00
DAV:  16    -0.880698440154E+03    0.57484E-05   -0.62795E-03 93432   0.331E-01    0.917E-01
DAV:  17    -0.880698478676E+03   -0.38522E-04   -0.32158E-03 95672   0.206E-01    0.575E-01
DAV:  18    -0.880697744598E+03    0.73408E-03   -0.19795E-03 89640   0.185E-01    0.263E-01
DAV:  19    -0.880697861674E+03   -0.11708E-03   -0.99061E-04 89472   0.157E-01    0.246E-01
DAV:  20    -0.880697845390E+03    0.16284E-04   -0.21942E-04 75712   0.511E-02    0.280E-01
DAV:  21    -0.880698216313E+03   -0.37092E-03   -0.13962E-04 66696   0.475E-02    0.537E-01
DAV:  22    -0.880697734409E+03    0.48190E-03   -0.16873E-04 71192   0.585E-02    0.221E-01
DAV:  23    -0.880697667540E+03    0.66869E-04   -0.32679E-05 49072   0.249E-02    0.184E-01
DAV:  24    -0.880697625601E+03    0.41939E-04   -0.84108E-06 41064   0.200E-02    0.157E-01
DAV:  25    -0.880697485217E+03    0.14038E-03   -0.12217E-05 40520   0.173E-02    0.679E-02
DAV:  26    -0.880697441827E+03    0.43390E-04   -0.67439E-06 39968   0.163E-02    0.489E-02
DAV:  27    -0.880697410656E+03    0.31171E-04   -0.57641E-06 39960   0.137E-02    0.403E-02
DAV:  28    -0.880697411184E+03   -0.52763E-06   -0.44877E-06 39840   0.134E-02
   1 F= -.88069741E+03 E0= -.88068329E+03  d E =-.282326E-01  mag=    -0.0033
  in kB     144.73654   145.04386   145.43640    -0.03329    -0.17510     0.03571
  external pressure =      145.07 kB  Pullay stress =        0.00 kB

Ga2O3 at 15 GPa, as DFT relaxed it:
R-3c; a 4.905, b 4.905, c 13.115, α 90.0, β 90.0, γ 120.0
Ga 12c 0.333 0.667 0.311
O 18e 0.363 0.333 0.083
Ga has 6 O at 1.89–2.03 Å.

VASP's OSZICAR for Ga2O3 at 15 GPa, and the stress from its OUTCAR, to which the script adds a correction for the finite basis (the Pulay stress):
       N       E                     dE             d eps       ncg     rms          rms(c)
DAV:   1    -0.994778860268E+02   -0.99478E+02   -0.28788E+00  9964   0.179E+01    0.342E+00
DAV:   2    -0.994718672185E+02    0.60188E-02   -0.34994E-01 11020   0.811E+00    0.316E+00
DAV:   3    -0.994758627135E+02   -0.39955E-02   -0.44381E-02 10616   0.153E+00    0.238E+00
DAV:   4    -0.994710898086E+02    0.47729E-02   -0.15788E-02 11060   0.736E-01    0.269E-01
DAV:   5    -0.994726618246E+02   -0.15720E-02   -0.39491E-03  9404   0.586E-01    0.445E-01
DAV:   6    -0.994722227181E+02    0.43911E-03   -0.26044E-04 10616   0.106E-01    0.259E-01
DAV:   7    -0.994719525239E+02    0.27019E-03   -0.33343E-04  9216   0.165E-01    0.847E-02
DAV:   8    -0.994717029287E+02    0.24960E-03   -0.45295E-05 10544   0.104E-01    0.360E-02
DAV:   9    -0.994718171257E+02   -0.11420E-03   -0.36565E-06  6380   0.153E-02    0.215E-02
DAV:  10    -0.994717827209E+02    0.34405E-04   -0.93078E-07  6084   0.135E-02    0.201E-03
DAV:  11    -0.994717780255E+02    0.46954E-05   -0.63208E-07  5784   0.661E-03    0.560E-04
DAV:  12    -0.994717797321E+02   -0.17066E-05   -0.17594E-07  5676   0.451E-03
   1 F= -.99471780E+02 E0= -.99471780E+02  d E =-.478581E-21
  in kB     140.21613   140.21613   139.74920     0.00000    -0.00000    -0.00000
  external pressure =      140.06 kB  Pullay stress =        0.00 kB

PbO at 15 GPa, as DFT relaxed it:
Pbcm; a 5.379, b 4.927, c 4.616, α 90.0, β 90.0, γ 90.0
Pb 4d 0.258 0.992 0.750
O 4d 0.851 0.934 0.750
Pb has 4 O at 2.21–2.41 Å.

VASP's OSZICAR for PbO at 15 GPa, and the stress from its OUTCAR, to which the script adds a correction for the finite basis (the Pulay stress):
       N       E                     dE             d eps       ncg     rms          rms(c)
DAV:   1    -0.254340185126E+03   -0.25434E+03   -0.19271E+00  5040   0.175E+01    0.115E+00
DAV:   2    -0.254334201520E+03    0.59836E-02   -0.13850E-01  6336   0.461E+00    0.544E-01
DAV:   3    -0.254333865625E+03    0.33590E-03   -0.11428E-02  5456   0.834E-01    0.275E-01
DAV:   4    -0.254334480067E+03   -0.61444E-03   -0.24869E-03  5616   0.477E-01    0.885E-02
DAV:   5    -0.254334559515E+03   -0.79448E-04   -0.61272E-04  5792   0.245E-01    0.430E-02
DAV:   6    -0.254334532424E+03    0.27091E-04   -0.66591E-05  5392   0.969E-02    0.140E-02
DAV:   7    -0.254334535183E+03   -0.27591E-05   -0.12820E-05  4928   0.237E-02    0.491E-03
DAV:   8    -0.254334538260E+03   -0.30773E-05   -0.20353E-06  3280   0.132E-02    0.111E-03
DAV:   9    -0.254334538495E+03   -0.23478E-06   -0.50372E-07  2976   0.939E-03
   1 F= -.25433454E+03 E0= -.25433454E+03  d E =-.877089-132
  in kB     148.12512   147.20096   147.52429     0.00000     0.00000     0.00000
  external pressure =      147.62 kB  Pullay stress =        0.00 kB

Ir at 15 GPa, as DFT relaxed it:
Fm-3m; a 3.791, b 3.791, c 3.791, α 90.0, β 90.0, γ 90.0
Ir 4a 0.000 0.000 0.000
Ir has 12 neighbours at 2.68 Å.

VASP's OSZICAR for Ir at 15 GPa, and the stress from its OUTCAR, to which the script adds a correction for the finite basis (the Pulay stress):
       N       E                     dE             d eps       ncg     rms          rms(c)
DAV:   1    -0.526067160516E+02   -0.52607E+02   -0.15641E-01  5920   0.422E+00    0.145E+00
DAV:   2    -0.526014516910E+02    0.52644E-02   -0.54530E-03  7240   0.797E-01    0.229E+00
DAV:   3    -0.526012525208E+02    0.19917E-03   -0.66026E-04  6568   0.188E-01    0.187E+00
DAV:   4    -0.526011681733E+02    0.84348E-04   -0.37985E-04  6936   0.188E-01    0.510E-01
DAV:   5    -0.526011601013E+02    0.80719E-05   -0.19987E-05  6768   0.356E-02    0.137E-01
DAV:   6    -0.526011596871E+02    0.41420E-06   -0.55127E-07  6888   0.520E-03    0.575E-02
DAV:   7    -0.526011597208E+02   -0.33660E-07   -0.85510E-07  6520   0.653E-03
   1 F= -.52601160E+02 E0= -.52598869E+02  d E =-.458074E-02
  in kB     137.07157   137.07157   137.07157     0.00000     0.00000     0.00000
  external pressure =      137.07 kB  Pullay stress =        0.00 kB

Ir2Pb2O7 at 15 GPa, as DFT relaxed it:
Fd-3m (origin choice 1); a 10.005, b 10.005, c 10.005, α 90.0, β 90.0, γ 90.0
Ir 16c 0.375 0.125 0.375
Pb 16d 0.375 0.625 0.375
O 48f 0.710 0.000 0.500
O 8b 0.250 0.750 0.250
Ir has 6 O at 1.96 Å; Pb has 8 O at 2.17–2.42 Å.

VASP's OSZICAR for Ir2Pb2O7 at 15 GPa, and the stress from its OUTCAR, to which the script adds a correction for the finite basis (the Pulay stress):
       N       E                     dE             d eps       ncg     rms          rms(c)
DAV:   1    -0.538003908440E+03   -0.53800E+03   -0.44409E+00  3040   0.161E+01    0.622E+00
DAV:   2    -0.538000196176E+03    0.37123E-02   -0.41271E-01  3600   0.395E+00    0.549E+00
DAV:   3    -0.537998623603E+03    0.15726E-02   -0.52659E-02  3704   0.190E+00    0.436E+00
DAV:   4    -0.538009129551E+03   -0.10506E-01   -0.50166E-02  3664   0.164E+00    0.113E+00
DAV:   5    -0.537999616008E+03    0.95135E-02   -0.15764E-02  3816   0.112E+00    0.541E-01
DAV:   6    -0.538000074133E+03   -0.45813E-03   -0.19434E-03  3728   0.269E-01    0.332E-01
DAV:   7    -0.538000066924E+03    0.72094E-05   -0.79963E-05  3104   0.483E-02    0.195E-01
DAV:   8    -0.538000057820E+03    0.91036E-05   -0.10990E-05  1952   0.466E-02    0.867E-02
DAV:   9    -0.538000058746E+03   -0.92593E-06   -0.36561E-05  2240   0.346E-02
   1 F= -.53800006E+03 E0= -.53800006E+03  d E =-.198656E-18
  in kB     143.83174   143.83174   143.83174     0.00000    -0.00000    -0.00000
  external pressure =      143.83 kB  Pullay stress =        0.00 kB
